# Thermal conductivity of the lattice: Ga2Sb5F21, polymorph S8

The nominal charges in Ga2Sb5F21 are Ga +3, Sb +3 and F -1.

Thermal conductivity of the lattice of polymorph S8, from three-phonon and isotope scattering in the learned potential (phono3py, relaxation times, with the terms between branches)
| T (K) | Mean over directions (W/(m K)) | Share from coherence between branches |
| --- | --- | --- |
| 100 | 0.969 | 20% |
| 200 | 0.818 | 48% |
| 300 | 0.804 | 63% |
| 600 | 0.796 | 80% |
| 900 | 0.796 | 86% |

At 300 K, in W/(m K)
| Mean | Error bar | Along a | Along b | Along c | Mean with 30 nm grains |
| --- | --- | --- | --- | --- | --- |
| 0.80 | ±0.11 | 0.737 | 0.751 | 0.875 | 0.761 |

Sources of the error bar of S8, added in quadrature
| Source | Arithmetic | Change (W/(m K)) |
| --- | --- | --- |
| Mesh, carried on to an endless one | (0.804 − 0.766)/(∛(200/84) − 1) | 0.113 |
| Range of the constants | 0.777 − 0.766 | 0.011 |

Diffusivity κ/C and effusivity √(κC) of S8, from the mean conductivity and the harmonic heat capacity
| T (K) | κ (W/(m K)) | C (MJ/(m³ K)) | Diffusivity (mm²/s) | Effusivity (W √s/(m² K)) |
| --- | --- | --- | --- | --- |
| 100 | 0.969 | 1.25 | 0.773 | 1100 |
| 300 | 0.804 | 2.30 | 0.350 | 1360 |
| 600 | 0.796 | 2.60 | 0.306 | 1440 |

The modes of S8 at 300 K, with medians weighted by the heat carried as particles
| Median frequency (THz) | Speed (km/s) | Lifetime (ps) | Mean free path (nm) |
| --- | --- | --- | --- |
| 1.3 | 1.15 | 1.5 | 1.5 |

Anharmonicity of S8
| T (K) | Width ÷ frequency, capped at 100%, mean by heat capacity | Heat capacity in overdamped modes | Anharmonic share of the rms force |
| --- | --- | --- | --- |
| 100 | 2.0% | 0.0% | 20% |
| 300 | 5.6% | 0.0% | 35% |
| 600 | 10.8% | 0.0% | 49% |

Limits and warnings
The bar is the mean's alone, and covers the mesh and the range of the third-order constants, but those constants weren't tested against DFT for S8. It doesn't cover the harmonic supercell's size, four-phonon scattering, the shift of frequencies with temperature or defects, which may matter more.
With the force constants interpolated between the supercell's own wave vectors, S8 has imaginary modes down to 0.25i THz, which are left out of any sum that meets them. At q = (−1/15, 1/15, 1/15) in the conventional cell's reciprocal axes, interpolation gives 0.25i THz, and a supercell that holds that wave vector gives 0.27 THz. So that mode is an artefact of the interpolation.
In S8 49% of the rms force at 600 K isn't harmonic, so its values at that temperature and above are rough.
No separate long-range electric term is added to the phonons, so the splitting of longitudinal from transverse optical modes is missing at Γ and rough near it.
The values are for a perfect crystal, and assume that the phase survives at each temperature.

Wall time and hardware
The test of anharmonicity, the third-order constants and phono3py's three runs, in the learned potential, for S8 (28 atoms in the cell): 672 s on one H100 and 20 CPU cores, both shared with up to five other calculations.






Further known sources of error: the Lorentzian lines, which overstate the terms between branches; the mesh of k-points or wave vectors.